# A pull to the peak of the stress for S2: Ba3Ta4Ga13

Its self-consistent runs, the preliminary ones and those for corrections included. Energies and band edges depend on the cutoff and k-points, and different programs and functionals share no zero
| Program | Functional | Cutoff (eV) | Cell | Å³/atom | k-points | Energy (eV) | Pressure (GPa) | Largest force (eV/Å) |
| --- | --- | --- | --- | --- | --- | --- | --- | --- |
| Our DFT code | r2scan+rvv10 | 500 | Ba6Ta8Ga26 | 20.850 | 18 | −213835.55837 | −0.001 | 0.0094 |
| Our DFT code | r2scan+rvv10 | 500 | Ba6Ta8Ga26 | 20.850 | 33 | −213835.54845 | −0.013 | 0.0352 |
| Our DFT code | r2scan+rvv10 | 500 | Ba6Ta8Ga26 | 20.941 | 24 | −213835.53287 | −0.265 | 0.0004 |
| Our DFT code | r2scan+rvv10 | 500 | Ba6Ta8Ga26 | 21.181 | 24 | −213835.49937 | −1.104 | 0.0009 |
| Our DFT code | r2scan+rvv10 | 500 | Ba6Ta8Ga26 | 21.116 | 24 | −213835.50698 | −0.770 | 0.0018 |
| Our DFT code | r2scan+rvv10 | 500 | Ba6Ta8Ga26 | 20.962 | 24 | −213835.53330 | −0.346 | 0.0007 |
| Our DFT code | r2scan+rvv10 | 500 | Ba6Ta8Ga26 | 21.288 | 24 | −213835.16694 | −1.156 | 0.0009 |
| Our DFT code | r2scan+rvv10 | 500 | Ba6Ta8Ga26 | 21.299 | 24 | −213835.16709 | −1.196 | 0.0009 |
| Our DFT code | r2scan+rvv10 | 500 | Ba6Ta8Ga26 | 21.725 | 24 | −213834.20479 | −1.710 | 0.0064 |
| Our DFT code | r2scan+rvv10 | 500 | Ba6Ta8Ga26 | 21.767 | 24 | −213834.20600 | −1.822 | 0.0018 |
| Our DFT code | r2scan+rvv10 | 500 | Ba6Ta8Ga26 | 22.211 | 24 | −213833.10355 | −1.436 | 0.0092 |
| Our DFT code | r2scan+rvv10 | 500 | Ba6Ta8Ga26 | 22.330 | 24 | −213833.11407 | −1.469 | 0.0029 |
| Our DFT code | r2scan+rvv10 | 500 | Ba6Ta8Ga26 | 23.022 | 24 | −213833.21767 | −1.091 | 0.0020 |
| Our DFT code | r2scan+rvv10 | 500 | Ba6Ta8Ga26 | 22.812 | 24 | −213833.20980 | −0.870 | 0.0018 |
| Our DFT code | r2scan+rvv10 | 500 | Ba6Ta8Ga26 | 22.978 | 24 | −213833.21970 | −1.057 | 0.0071 |
| Our DFT code | r2scan+rvv10 | 500 | Ba6Ta8Ga26 | 22.987 | 24 | −213833.21975 | −1.089 | 0.0094 |
| Our DFT code | r2scan+rvv10 | 500 | Ba6Ta8Ga26 | 21.536 | 24 | −213834.73520 | −1.622 | 0.0030 |
| Our DFT code | r2scan+rvv10 | 500 | Ba6Ta8Ga26 | 21.992 | 24 | −213833.64219 | −1.740 | 0.0032 |
| Our DFT code | r2scan+rvv10 | 500 | Ba6Ta8Ga26 | 22.041 | 24 | −213833.64355 | −1.827 | 0.0058 |
| Our DFT code | r2scan+rvv10 | 500 | Ba6Ta8Ga26 | 21.904 | 24 | −213833.92444 | −1.870 | 0.0042 |
| Our DFT code | r2scan+rvv10 | 500 | Ba6Ta8Ga26 | 22.176 | 24 | −213833.37110 | −1.700 | 0.0026 |
| Our DFT code | r2scan+rvv10 | 500 | Ba6Ta8Ga26 | 22.229 | 24 | −213833.37281 | −1.738 | 0.0053 |
